# Excerpts of the DFT runs: Fe5Ni4O2F14

Calculated with VASP (r²SCAN+rVV10).

The nominal charges in Fe5Ni4O2F14 are Fe +2, Ni +2, O -2 and F -1.

VASP, the last line of OSZICAR for every state that had DFT:
polymorph F1, state F1-420, 50 atoms: 1 F= -.45911177E+03 E0= -.45911177E+03  d E =-.224955E-06  mag=    56.0000
    E0 / atoms = -459.11177 / 50 = -9.18224 eV
polymorph F1, state F1-718, 50 atoms: 1 F= -.45910878E+03 E0= -.45909951E+03  d E =-.185326E-01  mag=    55.9996
    E0 / atoms = -459.09951 / 50 = -9.18199 eV
polymorph F1, state F1-10, 50 atoms: 1 F= -.45885714E+03 E0= -.45885714E+03  d E =-.191979E-05  mag=    56.0002
    E0 / atoms = -458.85714 / 50 = -9.17714 eV
polymorph F1, state F1-169, 50 atoms: 1 F= -.45878639E+03 E0= -.45878639E+03  d E =-.309611E-05  mag=    56.0000
    E0 / atoms = -458.78639 / 50 = -9.17573 eV
polymorph F2, state F2-1, 25 atoms: 1 F= -.22938812E+03 E0= -.22938812E+03  d E =-.380481E-31  mag=    28.0000
    E0 / atoms = -229.38812 / 25 = -9.17552 eV
polymorph F1, state F1-1, 25 atoms: 1 F= -.22936145E+03 E0= -.22936103E+03  d E =-.842543E-03  mag=    28.0000
    E0 / atoms = -229.36103 / 25 = -9.17444 eV
polymorph F2, state F2-57, 50 atoms: 1 F= -.45830417E+03 E0= -.45830417E+03  d E =-.671666E-12  mag=    56.0000
    E0 / atoms = -458.30417 / 50 = -9.16608 eV
polymorph F2, state F2-226, 50 atoms: 1 F= -.45827583E+03 E0= -.45827193E+03  d E =-.780100E-02  mag=    56.0011
    E0 / atoms = -458.27193 / 50 = -9.16544 eV
polymorph F2, state F2-640, 50 atoms: 1 F= -.45802364E+03 E0= -.45802057E+03  d E =-.613119E-02  mag=    56.0000
    E0 / atoms = -458.02057 / 50 = -9.16041 eV
polymorph S1120, state S973, 25 atoms: 1 F= -.22897941E+03 E0= -.22897917E+03  d E =-.473746E-03  mag=    28.0000
    E0 / atoms = -228.97917 / 25 = -9.15917 eV
polymorph S1768, state S1768, 25 atoms: 1 F= -.22886461E+03 E0= -.22886461E+03  d E =-.722051E-44  mag=    28.0000
    E0 / atoms = -228.86461 / 25 = -9.15458 eV
polymorph F1, state F1-SQS, 50 atoms: 1 F= -.45560963E+03 E0= -.45556918E+03  d E =-.809097E-01  mag=    56.0000
    E0 / atoms = -455.56918 / 50 = -9.11138 eV
The same for the competing phases that are in no reaction up to 1200 K:
NiO, 2 atoms: 1 F= -.20425766E+02 E0= -.20425766E+02  d E =-.240264E-75  mag=     2.0000
    E0 / atoms = -20.42577 / 2 = -10.21288 eV
F2Fe (a lone molecule), 3 atoms: 1 F= -.25215081E+02 E0= -.25215081E+02  d E =-.584669E-44  mag=     4.0000
    E0 / atoms = -25.21508 / 3 = -8.40503 eV
F2Ni (a lone molecule), 3 atoms: 1 F= -.21328871E+02 E0= -.21328871E+02  d E =-.149858E-41  mag=    -2.0000
    E0 / atoms = -21.32887 / 3 = -7.10962 eV

VASP's OSZICAR for state F1-420:
       N       E                     dE             d eps       ncg     rms          rms(c)
DAV:   1    -0.459111772687E+03   -0.45911E+03   -0.41811E-04 62190   0.183E-01    0.314E-02
DAV:   2    -0.459111772754E+03   -0.66386E-07   -0.38271E-05 35310   0.844E-02    0.219E-02
DAV:   3    -0.459111770668E+03    0.20852E-05   -0.61351E-06 26985   0.653E-02    0.157E-02
DAV:   4    -0.459111770684E+03   -0.15818E-07   -0.59700E-06 26730   0.642E-02    0.139E-02
DAV:   5    -0.459111771710E+03   -0.10258E-05   -0.55336E-06 26265   0.371E-02
   1 F= -.45911177E+03 E0= -.45911177E+03  d E =-.224955E-06  mag=    56.0000

VASP's OUTCAR for state F1-420, positions and forces, with the atoms in the order O O O O F F F F F F F F F F F F F F F F F F F F F F F F F F F F Fe Fe Fe Fe Fe Fe Fe Fe Fe Fe Ni Ni Ni Ni Ni Ni Ni Ni:
 POSITION                                       TOTAL-FORCE (eV/Angst)
 -----------------------------------------------------------------------------------
      0.84287      1.19478     10.28825         0.003798     -0.006356      0.008106
      1.19473      2.97871      8.00123         0.002539      0.010270      0.007393
      2.54316      3.87772     10.36152         0.014310      0.003366     -0.014309
     -0.57653      0.15791      7.96445        -0.003474     -0.001909     -0.004440
      1.13950      4.93202      5.46488         0.005322     -0.003592      0.005590
      0.93971      3.19906      3.23932         0.002337      0.000698     -0.000012
      2.25407      0.35565      8.11992         0.002222      0.001744      0.007250
      3.82722     -0.50875     12.61634         0.000891      0.002470      0.000119
      3.70046     -0.46453     17.04012        -0.001527     -0.002425     -0.001463
      1.13079      4.81287      0.99882         0.000777      0.000923     -0.000038
     -1.74721      4.87704      5.67031        -0.003470      0.002524      0.001175
      0.86022     -0.57311     12.78348        -0.000694     -0.000582     -0.004219
      1.17484      1.13180     15.07624         0.002647      0.000642     -0.002081
     -1.79349      4.79482      1.27476         0.000541      0.000489      0.003031
      2.19697      0.56713      3.45235         0.000055      0.000257      0.005500
     -0.25128      3.80468     10.20070        -0.001823      0.003066     -0.002878
     -0.16080      3.75515     14.78268         0.003168     -0.000877     -0.002071
      0.77752     -0.54166     17.35470         0.002209     -0.003333     -0.000213
     -0.57846      2.16907      5.47001        -0.001440     -0.000453      0.000456
      5.05683      0.47592      3.20646        -0.001411     -0.001742      0.003313
     -1.91483      2.94694      8.15738        -0.005973      0.002864     -0.000939
     -0.36840      2.08504     12.56138         0.001779     -0.001507     -0.000637
     -0.42493      2.16104     17.05849        -0.002549     -0.005231      0.001534
     -0.46601      2.24091      0.99516         0.000466     -0.000383      0.002750
      2.39366      2.18368      5.70868         0.000746      0.003910      0.001411
      2.63721      2.12765     12.80012         0.001823     -0.000616     -0.000799
     -3.04396      3.80915     15.05816         0.002947      0.005825     -0.004345
      2.43922      2.26120      1.24354         0.000588      0.000132      0.001121
      3.80663      3.11715      3.48735        -0.000389     -0.001237      0.002487
      3.94210      1.10874     10.23574        -0.005098     -0.000119     -0.000828
     -1.77172      1.23095     14.80345        -0.003198      0.003703     -0.003548
      2.55454      2.19214     17.32098        -0.003816      0.000219     -0.001168
      1.19420      2.92815     11.58188        -0.014973     -0.008439      0.008006
      1.19495      2.97788     16.06159        -0.001231     -0.000713     -0.002626
      0.82134      1.34890      2.23755         0.000821     -0.000405      0.001914
     -0.42966      4.00508      4.45392         0.000794     -0.001981      0.001815
      0.75083      1.34822      6.81334         0.001179     -0.013641     -0.009107
      2.45765      0.32378     13.79544         0.000561      0.001653     -0.002771
     -0.30834      1.96493      8.84386        -0.006252     -0.000720      0.000748
     -0.49031      0.34000     16.06035         0.001366     -0.001211     -0.001453
      2.49455      3.93221      6.66404         0.000810      0.004229     -0.001333
      3.74316      1.36084      0.02906        -0.000774     -0.001529      0.002301
      1.24446      4.68582      9.07110         0.002255      0.002554     -0.005344
     -1.77441      4.70888      9.29613         0.010588      0.007192      0.001710
     -0.42131      3.99751      0.02406         0.006611     -0.003867     -0.005076
     -0.49627      0.29574     11.58162         0.006269      0.006312     -0.011983
      2.49233      4.00184      2.24134        -0.002054     -0.005241      0.002865
      3.74601      1.35654      4.45240         0.000015     -0.002143      0.005904
      2.42191      2.09930      9.32480        -0.000707      0.001363     -0.002014
     -1.72654      2.97450     13.80073        -0.019582      0.003847      0.009198
 -----------------------------------------------------------------------------------
    total drift:                               -0.051461      0.015275      0.052507
